# Searches of neighbouring compositions: Cs3MgZnNiF9

DFT here is VASP in r²SCAN+rVV10. “The potential” is a learned interatomic potential.

Cs4Mg2NiF10, as DFT relaxed it:
C2/m; a 14.537, b 6.056, c 7.707, α 90.0, β 119.8, γ 90.0
Cs 4i 0.315 0.500 0.210
Cs 4i 0.471 0.000 0.720
Mg 4i 0.299 0.500 0.689
Ni 2a 0.000 0.000 0.000
F 8j 0.118 0.786 0.078
F 4i 0.057 0.000 0.298
F 4i 0.322 0.000 0.275
F 4f 0.250 0.250 0.500
Cs has 10 or 11 F at 2.98–3.29 Å; Mg has 6 F at 1.92–2.05 Å; Ni has 6 F at 2.00–2.02 Å.

The relaxation of Cs4Mg2NiF10 on the coarser k-mesh, printed by the script:
step   energy/eV  volume/Å³  force/(eV/Å)  pressure/GPa  cycles
   1  -208.54988    295.048        0.0782         0.036      20
   2  -208.53724    289.184        0.0806         0.904      10
   3  -208.55266    294.443         0.003        -0.041      16

VASP's OSZICAR for Cs4Mg2NiF10, on the final 4×4×4 k-mesh:
       N       E                     dE             d eps       ncg     rms          rms(c)
DAV:   1     0.211380222709E+04    0.21138E+04   -0.61017E+04 13072   0.218E+03
DAV:   2     0.171628356239E+03   -0.19422E+04   -0.18591E+04 15624   0.871E+02
DAV:   3    -0.237930300760E+03   -0.40956E+03   -0.40085E+03 16576   0.397E+02
DAV:   4    -0.262146528426E+03   -0.24216E+02   -0.23615E+02 16400   0.108E+02
DAV:   5    -0.263206829116E+03   -0.10603E+01   -0.10202E+01 15432   0.191E+01
DAV:   6    -0.263295125747E+03   -0.88297E-01   -0.86117E-01 13832   0.569E+00    0.437E+01
DAV:   7    -0.211951561000E+03    0.51344E+02   -0.13209E+02 14880   0.158E+02    0.177E+01
DAV:   8    -0.209861270877E+03    0.20903E+01   -0.90373E+00 15504   0.926E+01    0.101E+01
DAV:   9    -0.208395815206E+03    0.14655E+01   -0.82832E+00 15480   0.781E+01    0.482E+00
DAV:  10    -0.208500897163E+03   -0.10508E+00   -0.19710E+00 16080   0.118E+01    0.336E+00
DAV:  11    -0.208532194697E+03   -0.31298E-01   -0.34474E-01 15464   0.101E+01    0.172E+00
DAV:  12    -0.208547346296E+03   -0.15152E-01   -0.13668E-01 14152   0.116E+01    0.619E-01
DAV:  13    -0.208551386897E+03   -0.40406E-02   -0.24399E-02 15744   0.143E+00    0.623E-01
DAV:  14    -0.208552237991E+03   -0.85109E-03   -0.23977E-03 15720   0.692E-01    0.498E-01
DAV:  15    -0.208552383988E+03   -0.14600E-03   -0.47427E-03 13680   0.224E+00    0.228E-01
DAV:  16    -0.208552623428E+03   -0.23944E-03   -0.12008E-03 16008   0.267E-01    0.125E-01
DAV:  17    -0.208552648547E+03   -0.25118E-04   -0.12766E-04 14744   0.296E-01    0.537E-02
DAV:  18    -0.208552615868E+03    0.32679E-04   -0.82253E-05 11576   0.351E-01    0.348E-02
DAV:  19    -0.208552613889E+03    0.19789E-05   -0.29955E-05  9080   0.112E-01
   1 F= -.20855261E+03 E0= -.20855261E+03  d E =-.370580E-18  mag=     1.9999

Cs3Zn2NiF9, as DFT relaxed it:
R-3m; a 6.128, b 6.128, c 22.234, α 90.0, β 90.0, γ 120.0
Cs 3a 0.000 0.000 0.000
Cs 6c 0.000 0.000 0.787
Zn 6c 0.667 0.333 0.955
Ni 3b 0.667 0.333 0.833
F 18h 0.954 0.477 0.775
F 9e 0.000 0.500 0.000
Cs has 12 F at 3.06–3.21 Å; Zn has 6 F at 2.03–2.07 Å; Ni has 6 F at 2.01 Å.

The relaxation of Cs3Zn2NiF9 on the coarser k-mesh, printed by the script:
step   energy/eV  volume/Å³  force/(eV/Å)  pressure/GPa  cycles
   1  -175.00681    240.859        0.1063         0.283      23
   2   -174.9915    245.708        0.1011        -0.812      18
   3  -175.00977    241.003        0.0081        -0.031      14

VASP's OSZICAR for Cs3Zn2NiF9, on the final 5×5×3 k-mesh:
       N       E                     dE             d eps       ncg     rms          rms(c)
DAV:   1     0.277287798077E+04    0.27729E+04   -0.60178E+04 12136   0.325E+03
DAV:   2     0.697276157926E+03   -0.20756E+04   -0.19300E+04 13044   0.113E+03
DAV:   3    -0.639974079054E+02   -0.76127E+03   -0.72410E+03 15552   0.615E+02
DAV:   4    -0.215877551725E+03   -0.15188E+03   -0.14810E+03 16464   0.307E+02
DAV:   5    -0.226687736859E+03   -0.10810E+02   -0.10291E+02 16240   0.885E+01
DAV:   6    -0.227698422555E+03   -0.10107E+01   -0.96034E+00 15140   0.213E+01    0.440E+01
DAV:   7    -0.179489695845E+03    0.48209E+02   -0.83603E+01 15248   0.182E+02    0.397E+01
DAV:   8    -0.174754721658E+03    0.47350E+01   -0.43505E+01 14640   0.229E+02    0.119E+01
DAV:   9    -0.174883485572E+03   -0.12876E+00   -0.66429E+00 15600   0.379E+01    0.729E+00
DAV:  10    -0.174867591706E+03    0.15894E-01   -0.30045E+00 16094   0.256E+01    0.445E+00
DAV:  11    -0.174975108875E+03   -0.10752E+00   -0.56690E-01 16024   0.146E+01    0.169E+00
DAV:  12    -0.175007064642E+03   -0.31956E-01   -0.17253E-01 15944   0.686E+00    0.657E-01
DAV:  13    -0.175009407449E+03   -0.23428E-02   -0.23193E-02 15194   0.317E+00    0.411E-01
DAV:  14    -0.175009664545E+03   -0.25710E-03   -0.80960E-03 15814   0.108E+00    0.278E-01
DAV:  15    -0.175009981929E+03   -0.31738E-03   -0.34322E-03 16140   0.125E+00    0.186E-01
DAV:  16    -0.175009806117E+03    0.17581E-03   -0.88904E-04 15232   0.640E-01    0.916E-02
DAV:  17    -0.175009796709E+03    0.94077E-05   -0.60179E-04 15980   0.312E-01    0.522E-02
DAV:  18    -0.175009775745E+03    0.20964E-04   -0.73266E-05 14754   0.129E-01    0.306E-02
DAV:  19    -0.175009768332E+03    0.74132E-05   -0.23376E-05 10154   0.169E-01    0.124E-02
DAV:  20    -0.175009763314E+03    0.50173E-05   -0.12820E-05  8492   0.605E-02    0.545E-03
DAV:  21    -0.175009759300E+03    0.40146E-05   -0.30878E-06  6430   0.611E-02
   1 F= -.17500976E+03 E0= -.17500976E+03  d E =-.201060E-37  mag=     2.0000

Cs4Zn2NiF10, as DFT relaxed it:
C2/m; a 14.489, b 6.132, c 7.712, α 90.0, β 119.0, γ 90.0
Cs 4i 0.314 0.500 0.212
Cs 4i 0.467 0.000 0.717
Zn 4i 0.299 0.500 0.694
Ni 2a 0.000 0.000 0.000
F 8j 0.116 0.783 0.068
F 4i 0.054 0.000 0.296
F 4i 0.325 0.000 0.269
F 4f 0.250 0.250 0.500
Cs has 10 or 11 F at 2.97–3.32 Å; Zn has 6 F at 1.94–2.11 Å; Ni has 6 F at 2.00–2.02 Å.

The relaxation of Cs4Zn2NiF10 on the coarser k-mesh, printed by the script:
step   energy/eV  volume/Å³  force/(eV/Å)  pressure/GPa  cycles
   1  -210.16068     300.11        0.0945          0.21      23
   2  -210.14773    294.145        0.1021         1.064      14
   3  -210.16538    299.547        0.0058        -0.024      18

VASP's OSZICAR for Cs4Zn2NiF10, on the final 4×4×4 k-mesh:
       N       E                     dE             d eps       ncg     rms          rms(c)
DAV:   1     0.299574123312E+04    0.29957E+04   -0.64514E+04 13488   0.298E+03
DAV:   2     0.752308386819E+03   -0.22434E+04   -0.20912E+04 14768   0.107E+03
DAV:   3    -0.866164588862E+02   -0.83892E+03   -0.79682E+03 17512   0.584E+02
DAV:   4    -0.255798690909E+03   -0.16918E+03   -0.16497E+03 18392   0.296E+02
DAV:   5    -0.268233613222E+03   -0.12435E+02   -0.11805E+02 17976   0.877E+01
DAV:   6    -0.269572762897E+03   -0.13391E+01   -0.12799E+01 17320   0.229E+01    0.458E+01
DAV:   7    -0.215195077266E+03    0.54378E+02   -0.81202E+01 17064   0.172E+02    0.399E+01
DAV:   8    -0.210198528801E+03    0.49965E+01   -0.34821E+01 15880   0.220E+02    0.123E+01
DAV:   9    -0.210052111493E+03    0.14642E+00   -0.86394E+00 17552   0.412E+01    0.727E+00
DAV:  10    -0.209987436517E+03    0.64675E-01   -0.35994E+00 18104   0.246E+01    0.477E+00
DAV:  11    -0.210113063981E+03   -0.12563E+00   -0.61125E-01 17952   0.893E+00    0.187E+00
DAV:  12    -0.210160382906E+03   -0.47319E-01   -0.15710E-01 17840   0.431E+00    0.682E-01
DAV:  13    -0.210164015787E+03   -0.36329E-02   -0.22334E-02 17616   0.280E+00    0.448E-01
DAV:  14    -0.210165312142E+03   -0.12964E-02   -0.45925E-03 17152   0.569E-01    0.348E-01
DAV:  15    -0.210165677068E+03   -0.36493E-03   -0.36519E-03 17456   0.115E+00    0.238E-01
DAV:  16    -0.210165783063E+03   -0.10600E-03   -0.13355E-03 16480   0.505E-01    0.119E-01
DAV:  17    -0.210165737065E+03    0.45998E-04   -0.71626E-04 18184   0.417E-01    0.754E-02
DAV:  18    -0.210165705993E+03    0.31072E-04   -0.15265E-04 17032   0.182E-01    0.316E-02
DAV:  19    -0.210165698067E+03    0.79266E-05   -0.38707E-05 12952   0.196E-01    0.161E-02
DAV:  20    -0.210165691967E+03    0.61000E-05   -0.15397E-05  9456   0.861E-02    0.615E-03
DAV:  21    -0.210165690765E+03    0.12015E-05   -0.57313E-06  7392   0.595E-02
   1 F= -.21016569E+03 E0= -.21016569E+03  d E =-.322841E-16  mag=     2.0000

Cs3Mg2NiF9, as DFT relaxed it:
R-3m; a 6.085, b 6.085, c 22.044, α 90.0, β 90.0, γ 120.0
Cs 3a 0.000 0.000 0.000
Cs 6c 0.667 0.333 0.122
Mg 6c 0.333 0.667 0.289
Ni 3b 0.333 0.667 0.167
F 18h 0.617 0.809 0.106
F 9e 0.500 0.500 0.000
Cs has 12 F at 3.04–3.22 Å; Mg has 6 F at 2.01–2.03 Å; Ni has 6 F at 2.00 Å.

The relaxation of Cs3Mg2NiF9 on the coarser k-mesh, printed by the script:
step   energy/eV  volume/Å³  force/(eV/Å)  pressure/GPa  cycles
   1  -173.39764    235.889        0.0835         0.062      20
   2  -173.38321    231.202        0.0916         1.187      11
   3  -173.39943    235.594        0.0023        -0.027      17

VASP's OSZICAR for Cs3Mg2NiF9, on the final 5×5×3 k-mesh:
       N       E                     dE             d eps       ncg     rms          rms(c)
DAV:   1     0.192350374728E+04    0.19235E+04   -0.56824E+04 11640   0.237E+03
DAV:   2     0.155690711788E+03   -0.17678E+04   -0.16942E+04 13916   0.984E+02
DAV:   3    -0.198609423621E+03   -0.35430E+03   -0.34650E+03 14288   0.420E+02
DAV:   4    -0.219806049555E+03   -0.21197E+02   -0.20682E+02 14064   0.112E+02
DAV:   5    -0.220826643326E+03   -0.10206E+01   -0.97829E+00 13400   0.207E+01
DAV:   6    -0.220911745251E+03   -0.85102E-01   -0.82718E-01 12592   0.583E+00    0.358E+01
DAV:   7    -0.175663117559E+03    0.45249E+02   -0.84813E+01 12424   0.154E+02    0.144E+01
DAV:   8    -0.174178862508E+03    0.14843E+01   -0.69637E+00 13536   0.568E+01    0.855E+00
DAV:   9    -0.173240612224E+03    0.93825E+00   -0.50124E+00 12896   0.460E+01    0.456E+00
DAV:  10    -0.173381490219E+03   -0.14088E+00   -0.16186E+00 13984   0.986E+00    0.249E+00
DAV:  11    -0.173388835035E+03   -0.73448E-02   -0.32731E-01 13372   0.825E+00    0.114E+00
DAV:  12    -0.173398298793E+03   -0.94638E-02   -0.46148E-02 12092   0.855E+00    0.561E-01
DAV:  13    -0.173398800569E+03   -0.50178E-03   -0.92726E-03 13412   0.917E-01    0.417E-01
DAV:  14    -0.173399283791E+03   -0.48322E-03   -0.42568E-03 12828   0.181E+00    0.248E-01
DAV:  15    -0.173399454311E+03   -0.17052E-03   -0.75342E-04 13208   0.393E-01    0.170E-01
DAV:  16    -0.173399382704E+03    0.71607E-04   -0.32972E-04 13320   0.405E-01    0.909E-02
DAV:  17    -0.173399369671E+03    0.13033E-04   -0.44611E-05  9600   0.103E-01    0.265E-02
DAV:  18    -0.173399367471E+03    0.21998E-05   -0.62229E-05 10276   0.266E-01    0.179E-02
DAV:  19    -0.173399364103E+03    0.33683E-05   -0.49312E-06  6392   0.370E-02
   1 F= -.17339936E+03 E0= -.17339936E+03  d E =-.398727E-23  mag=     1.9999

Cs7Zn4F15, as DFT relaxed it:
P21/c; a 7.823, b 10.834, c 11.504, α 90.0, β 93.2, γ 90.0
Cs 4e 0.997 0.680 0.527
Cs 4e 0.338 0.345 0.195
Cs 4e 0.832 0.996 0.668
Cs 2b 0.500 0.000 0.000
Zn 4e 0.762 0.171 0.228
Zn 4e 0.574 0.337 0.930
F 4e 0.165 0.523 0.354
F 4e 0.672 0.189 0.835
F 4e 0.189 0.591 0.101
F 4e 0.651 0.763 0.558
F 4e 0.479 0.601 0.241
F 4e 0.989 0.252 0.725
F 4e 0.668 0.261 0.082
F 2d 0.500 0.000 0.500
Cs has 8 or 10 F at 2.89–3.28 Å; Zn has 6 F at 1.95–2.16 Å.

The relaxation of Cs7Zn4F15 on the coarser k-mesh, printed by the script:
step   energy/eV  volume/Å³  force/(eV/Å)  pressure/GPa  cycles
   1  -669.23522   1012.494        0.1749        -1.304      11
   2  -669.37356     992.37        0.1784        -0.623      16
   3  -669.45226    970.569        0.0221         0.137      14
   4  -669.45401    973.572        0.0187        -0.008      15

VASP's OSZICAR for Cs7Zn4F15, on the final 3×2×2 k-mesh:
       N       E                     dE             d eps       ncg     rms          rms(c)
DAV:   1    -0.669580456157E+03   -0.66958E+03   -0.10739E+01  7110   0.204E+01    0.439E+00
DAV:   2    -0.669509836251E+03    0.70620E-01   -0.86535E-01  7245   0.162E+01    0.381E+00
DAV:   3    -0.669502477966E+03    0.73583E-02   -0.85118E-02  8640   0.224E+00    0.306E+00
DAV:   4    -0.669493469202E+03    0.90088E-02   -0.22861E-02  8085   0.154E+00    0.146E-01
DAV:   5    -0.669494054671E+03   -0.58547E-03   -0.88442E-03  8190   0.662E-01    0.103E-01
DAV:   6    -0.669493977212E+03    0.77459E-04   -0.61869E-04  7695   0.169E-01    0.381E-02
DAV:   7    -0.669493920879E+03    0.56333E-04   -0.15040E-05  4065   0.107E-01    0.219E-02
DAV:   8    -0.669493848048E+03    0.72831E-04   -0.91833E-05  5685   0.539E-02    0.120E-02
DAV:   9    -0.669493835815E+03    0.12233E-04   -0.23686E-05  3765   0.587E-02
   1 F= -.66949384E+03 E0= -.66949384E+03  d E =-.169379E-26

The lowest states of the two searches for Cs3Mg2NiF9, in the potential:
group  atoms  Å³/atom  meV/atom
R-3m      15    15.73       0.0
R-3m      15    15.73       0.0
R3m       30    15.76       4.6
Cm        30    15.76       4.6
Cm        30    15.76       4.6
Pm        30    15.76       4.6
Pm        30    15.76       4.6
Pm        30    15.76       4.6
Pm        30    15.76       4.6
Cm        30    15.76       4.6
Cm        30    15.76       4.6
C2/m      30    15.79       8.6

The lowest of them:
R-3m; a 6.084, b 6.084, c 22.075, α 90.0, β 90.0, γ 120.0
Cs 3a 0.000 0.000 0.000
Cs 6c 0.667 0.333 0.122
Mg 6c 0.333 0.667 0.289
Ni 3b 0.333 0.667 0.167
F 18h 0.616 0.808 0.106
F 9e 0.500 0.500 0.000
Cs has 12 F at 3.04–3.22 Å; Mg has 6 F at 2.01–2.03 Å; Ni has 6 F at 2.00 Å.

The lowest states of the two searches for Cs3Zn2NiF9, in the potential:
group  atoms  Å³/atom  meV/atom
R-3m      15    16.06       0.0
R-3m      15    16.05       0.0
R3m       30    16.04       3.8
R3m       30    16.04       3.8
Pm        30    16.05       3.8
Pm        30    16.05       3.8
Cm        30    16.05       3.9
Cm        30    16.04       3.9
Pm        30    16.04       4.0
R3m       15    16.03       7.9
R3m       15    16.03       7.9
P321      30    17.40      27.5

The lowest of them:
R-3m; a 6.122, b 6.122, c 22.261, α 90.0, β 90.0, γ 120.0
Cs 3a 0.000 0.000 0.000
Cs 6c 0.000 0.000 0.788
Zn 6c 0.667 0.333 0.955
Ni 3b 0.667 0.333 0.833
F 18h 0.952 0.476 0.775
F 9e 0.000 0.500 0.000
Cs has 12 F at 3.06–3.22 Å; Zn has 6 F at 2.03–2.07 Å; Ni has 6 F at 2.00 Å.

The lowest states of the two searches for Cs4Mg2NiF10, in the potential:
group  atoms  Å³/atom  meV/atom
C2/m      17    17.36       0.0
C2/m      17    17.35       0.0
Cm        34    17.39       3.6
Cm        34    17.39       3.7
Pm        34    17.38       3.7
Cm        34    17.38       3.7
Pm        34    17.39       3.7
P1        34    17.38       3.7
P1        34    17.38       3.7
P1        34    17.38       3.7
P1        34    17.38       3.7
Cm        34    17.38       3.7

The lowest of them:
C2/m; a 14.520, b 6.054, c 7.731, α 90.0, β 119.7, γ 90.0
Cs 4i 0.314 0.500 0.209
Cs 4i 0.471 0.000 0.720
Mg 4i 0.299 0.500 0.688
Ni 2a 0.000 0.000 0.000
F 8j 0.118 0.786 0.078
F 4i 0.056 0.000 0.296
F 4i 0.323 0.000 0.278
F 4f 0.250 0.250 0.500
Cs has 10 or 11 F at 2.98–3.32 Å; Mg has 6 F at 1.92–2.06 Å; Ni has 6 F at 1.99–2.02 Å.

The lowest states of the two searches for Cs4Zn2NiF10, in the potential:
group  atoms  Å³/atom  meV/atom
C2/m      17    17.65       0.0
C2/m      17    17.66       0.0
Cmce      34    17.71       0.1
Pm        34    17.64       3.2
Cm        34    17.64       3.2
Cm        34    17.65       3.3
P1        34    17.64       3.3
P1        34    17.64       3.3
Pm        34    17.64       3.3
P1        34    17.65       3.3
P1        34    17.65       3.3
P1        34    17.65       3.4

The lowest of them:
C2/m; a 14.473, b 6.124, c 7.745, α 90.0, β 119.0, γ 90.0
Cs 4i 0.313 0.500 0.211
Cs 4i 0.468 0.000 0.719
Zn 4i 0.298 0.500 0.692
Ni 2a 0.000 0.000 0.000
F 8j 0.116 0.785 0.070
F 4i 0.054 0.000 0.294
F 4i 0.326 0.000 0.274
F 4f 0.250 0.250 0.500
Cs has 10 or 11 F at 2.96–3.36 Å; Zn has 6 F at 1.94–2.11 Å; Ni has 6 F at 1.99–2.01 Å.
